# Self-consistent phonons for LuBr3: KLuBr4

Its self-consistent runs, the preliminary ones and those for corrections included. Energies and band edges depend on the cutoff and k-points, and different programs and functionals share no zero. A gap that is reported also takes in k-points off these meshes
| Program | Functional | Cutoff (eV) | Cell | Å³/atom | k-points | Energy (eV) | Band edges on its mesh (eV) | Pressure (GPa) | Largest force (eV/Å) |
| --- | --- | --- | --- | --- | --- | --- | --- | --- | --- |
| Our DFT code | r2scan+rvv10 | 500 | Lu2Br6 | 33.051 | 15 | −46247.19933 | 2.8395 7.1414 | −0.341 | 0.0516 |
| Our DFT code | r2scan+rvv10 | 500 | Lu2Br6 | 32.688 | 15 | −46247.20173 | 2.9650 7.2443 | −0.001 | 0.0005 |
| Our DFT code | r2scan+rvv10 | 500 | Lu2Br6 | 32.673 | 55 | −46247.20236 | 2.9700 7.2468 | −0.002 | 0.0013 |
| Our DFT code | r2scan+rvv10 | 500 | Lu2Br6 | 32.673 | 8 | −46247.20255 | 2.9350 7.4276 | −0.003 | 0.0012 |
| Our DFT code | r2scan+rvv10 | 500 | Lu8Br24 | 33.763 | 2 | −184985.71195 | 3.0262 6.8093 | −0.281 | 2.0832 |
| Our DFT code | r2scan+rvv10 | 500 | Lu8Br24 | 33.763 | 2 | −184986.03917 | 2.8989 6.8911 | 0.362 | 2.3059 |
| Our DFT code | r2scan+rvv10 | 500 | Lu8Br24 | 33.763 | 2 | −184986.41009 | 2.8302 6.9699 | −0.774 | 1.4093 |
| Our DFT code | r2scan+rvv10 | 500 | Lu8Br24 | 33.763 | 2 | −184985.76579 | 2.9604 6.6207 | −0.396 | 2.9355 |
| Our DFT code | r2scan+rvv10 | 500 | Lu8Br24 | 33.763 | 2 | −184986.62855 | 2.8069 7.0009 | 0.335 | 1.7106 |
| Our DFT code | r2scan+rvv10 | 500 | Lu8Br24 | 33.763 | 2 | −184986.53886 | 2.8460 6.8719 | −0.319 | 1.8916 |
| Our DFT code | r2scan+rvv10 | 500 | Lu8Br24 | 33.763 | 2 | −184986.05652 | 2.7826 6.9591 | −0.306 | 2.2861 |
| Our DFT code | r2scan+rvv10 | 500 | Lu8Br24 | 33.763 | 2 | −184985.83520 | 2.9070 6.9176 | 0.878 | 3.9611 |
| Our DFT code | r2scan+rvv10 | 500 | Lu8Br24 | 33.763 | 2 | −184985.82178 | 2.8780 6.7329 | −0.820 | 2.9413 |
| Our DFT code | r2scan+rvv10 | 500 | Lu8Br24 | 33.763 | 2 | −184985.91438 | 3.0408 7.0130 | −0.348 | 2.5404 |
| Our DFT code | r2scan+rvv10 | 500 | Lu8Br24 | 33.763 | 2 | −184986.06789 | 2.7157 6.9468 | 0.173 | 1.8543 |
| Our DFT code | r2scan+rvv10 | 500 | Lu8Br24 | 33.763 | 2 | −184986.18866 | 2.9354 6.9466 | 0.428 | 2.0091 |
| Our DFT code | r2scan+rvv10 | 500 | Lu8Br24 | 33.763 | 2 | −184986.50025 | 2.7872 6.9793 | −0.514 | 1.9765 |
| Our DFT code | r2scan+rvv10 | 500 | Lu8Br24 | 33.763 | 2 | −184986.42345 | 2.9172 6.9297 | −0.304 | 1.7372 |
